# Self-consistent phonons for F3-1: TlAgAs3AuO9

Its self-consistent runs, the preliminary ones and those for corrections included. Energies and band edges depend on the cutoff and k-points, and different programs and functionals share no zero. A gap that is reported also takes in k-points off these meshes
| Program | Functional | Cutoff (eV) | Cell | Å³/atom | k-points | Energy (eV) | Band edges on its mesh (eV) | Pressure (GPa) | Largest force (eV/Å) |
| --- | --- | --- | --- | --- | --- | --- | --- | --- | --- |
| Our DFT code | r2scan+rvv10 | 500 | Tl2Ag2Au2As6O18 | 12.924 | 9 | −103830.00557 | 9.3331 11.1018 | −0.602 | 0.0854 |
| Our DFT code | r2scan+rvv10 | 500 | Tl2Ag2Au2As6O18 | 12.881 | 9 | −103830.00893 | 9.3937 11.1699 | −0.001 | 0.0022 |
| Our DFT code | r2scan+rvv10 | 500 | Tl2Ag2Au2As6O18 | 12.881 | 35 | −103830.00898 | 9.4171 11.1699 | −0.001 | 0.0023 |
| Our DFT code | r2scan+rvv10 | 500 | Tl2Ag2Au2As6O18 | 12.881 | 12 | −103830.00905 | 9.3782 11.3342 | −0.002 | 0.0025 |
| Our DFT code | r2scan+rvv10 | 500 | Tl2Ag2Au2As6O18 | 13.020 | 12 | −103828.16577 | 9.2796 11.0640 | 0.482 | 2.6742 |
| Our DFT code | r2scan+rvv10 | 500 | Tl2Ag2Au2As6O18 | 13.020 | 12 | −103828.40411 | 9.1610 10.9158 | 0.116 | 3.6980 |
| Our DFT code | r2scan+rvv10 | 500 | Tl2Ag2Au2As6O18 | 13.020 | 12 | −103828.57096 | 9.2296 11.0678 | −0.900 | 3.6015 |
| Our DFT code | r2scan+rvv10 | 500 | Tl2Ag2Au2As6O18 | 13.020 | 12 | −103828.26097 | 9.1322 10.9020 | 0.628 | 3.1321 |
| Our DFT code | r2scan+rvv10 | 500 | Tl2Ag2Au2As6O18 | 13.020 | 12 | −103828.62845 | 9.1516 11.0962 | 0.496 | 2.3261 |
| Our DFT code | r2scan+rvv10 | 500 | Tl2Ag2Au2As6O18 | 13.020 | 12 | −103828.76173 | 9.1297 11.1030 | −1.013 | 2.4627 |
| Our DFT code | r2scan+rvv10 | 500 | Tl2Ag2Au2As6O18 | 13.020 | 12 | −103828.35925 | 9.1098 11.0056 | −0.650 | 3.3503 |
| Our DFT code | r2scan+rvv10 | 500 | Tl2Ag2Au2As6O18 | 13.020 | 12 | −103828.02633 | 9.1803 10.8738 | −0.727 | 2.7821 |
| Our DFT code | r2scan+rvv10 | 500 | Tl2Ag2Au2As6O18 | 13.020 | 12 | −103828.56264 | 9.2174 10.9727 | −1.026 | 2.7245 |
| Our DFT code | r2scan+rvv10 | 500 | Tl2Ag2Au2As6O18 | 13.020 | 12 | −103828.48082 | 9.1586 11.1523 | −0.592 | 2.0209 |
| Our DFT code | r2scan+rvv10 | 500 | Tl2Ag2Au2As6O18 | 13.020 | 12 | −103828.42027 | 9.2763 11.1521 | −0.724 | 3.7743 |
| Our DFT code | r2scan+rvv10 | 500 | Tl2Ag2Au2As6O18 | 13.020 | 12 | −103828.32884 | 9.0916 10.9757 | 0.617 | 2.5750 |
| Our DFT code | r2scan+rvv10 | 500 | Tl2Ag2Au2As6O18 | 13.020 | 12 | −103828.63378 | 9.1978 11.0547 | −0.045 | 2.0127 |
| Our DFT code | r2scan+rvv10 | 500 | Tl2Ag2Au2As6O18 | 13.020 | 12 | −103828.62511 | 9.3018 11.1319 | −0.187 | 2.9932 |
